# The study of a defect for S1: Se4Si3Cl4

Its self-consistent runs, the preliminary ones and those for corrections included. Energies and band edges depend on the cutoff and k-points, and different programs and functionals share no zero. A gap that is reported also takes in k-points off these meshes
| Program | Functional | Cutoff (eV) | Cell | Å³/atom | k-points | Energy (eV) | Band edges on its mesh (eV) | Pressure (GPa) | Largest force (eV/Å) |
| --- | --- | --- | --- | --- | --- | --- | --- | --- | --- |
| Our DFT code | r2scan+rvv10 | 500 | Si6Se8Cl8 | 27.720 | 10 | −56329.35491 | 3.1159 6.1272 | −0.001 | 0.0488 |
| Our DFT code | r2scan+rvv10 | 500 | Si6Se8Cl8 | 27.531 | 10 | −56329.36023 | 3.1891 6.1422 | 0.000 | 0.0002 |
| Our DFT code | r2scan+rvv10 | 500 | Si6Se8Cl8 | 27.531 | 31 | −56329.36104 | 3.2138 6.1412 | −0.000 | 0.0010 |
| Our DFT code | r2scan (the frozen core as stored) | 500 | Si6Se8Cl8 | 27.531 | 10 | −56348.08408 | 3.1997 6.1721 | 0.523 | 0.0667 |
| Our DFT code | r2scan (the frozen core as stored) | 500 | Si6Se8Cl8 | 27.531 | 31 | −56348.08484 | 3.2240 6.1709 | 0.522 | 0.0666 |
| Our DFT code | r2scan (the frozen core as stored) | 500 | Si6Se8Cl8 | 27.531 | 31 | −56348.08484 | 3.2240 6.1709 |  |  |
| Our DFT code | hse06 (the frozen core as stored) | 500 | Si6Se8Cl8 | 27.531 | 6 | −56241.74473 | 2.8222 6.3837 |  |  |
| Our DFT code | r2scan (the frozen core as stored) | 500 | Si6Se8Cl8 | 27.531 | 20 | −56348.08472 | 3.2043 6.2333 | 0.522 | 0.0666 |
| VASP | r2scan | 420 | Si6Se8Cl8 | 27.531 | 20 | −235.87933 |  | 0.437 | 0.0979 |
| VASP | r2scan+rvv10 | 420 | Si6Se8Cl8 | 27.531 | 20 | −232.24355 |  | −0.096 | 0.0480 |
| Our DFT code | r2scan | 500 | Si6Se8Cl8 | 27.531 | 10 | −56348.09668 | 3.2038 6.1804 | 0.592 | 0.0490 |
| Our DFT code | r2scan | 500 | Si6Se8Cl8 | 27.531 | 31 | −56348.09744 | 3.2280 6.1793 | 0.591 | 0.0483 |
| Our DFT code | r2scan | 500 | Si6Se8Cl8 | 27.531 | 10 | −56348.09668 | 3.2038 6.1804 |  |  |
| VASP | r2scan+rvv10 (spin) | 420 | O2 | 764.940 | 1 | −11.34130 |  | −0.025 | 1.5171 |
| VASP | r2scan+rvv10 | 420 | Se3 | 29.201 | 38 | −42.45748 |  | −0.683 | 0.0595 |
| VASP | r2scan+rvv10 | 420 | Si2 | 20.168 | 22 | −17.40455 |  | −0.678 | 0.0000 |
| Our DFT code | r2scan+rvv10 (spin) | 500 | Si4Cl16 | 35.023 | 8 | −19908.50470 | −2.1457 4.1202 | −0.725 | 0.0626 |
| Our DFT code | r2scan+rvv10 | 500 | Si4Cl16 | 27.359 | 6 | −19908.99155 | −0.2159 5.9998 | −0.027 | 0.0396 |
| Our DFT code | r2scan+rvv10 | 500 | Si4Cl16 | 27.384 | 6 | −19908.99242 | −0.2630 5.9954 | 0.002 | 0.0054 |
| Our DFT code | r2scan+rvv10 | 500 | Si4Cl16 | 27.384 | 28 | −19908.99274 | −0.2353 5.9953 | 0.002 | 0.0054 |
| Our DFT code | r2scan+rvv10 (spin) | 500 | Si4Se8 | 28.550 | 14 | −46374.91010 | 3.8923 6.7499 | −0.644 | 0.0565 |
| Our DFT code | r2scan+rvv10 | 500 | Si4Se8 | 26.751 | 9 | −46374.98345 | 4.6663 7.4174 | −0.075 | 0.0312 |
| Our DFT code | r2scan+rvv10 | 500 | Si4Se8 | 26.598 | 9 | −46374.98595 | 4.7342 7.4700 | −0.007 | 0.0026 |
| Our DFT code | r2scan+rvv10 | 500 | Si4Se8 | 26.598 | 44 | −46374.98987 | 4.7450 7.3357 | −0.010 | 0.0036 |
| Our DFT code | r2scan+rvv10 (spin) | 500 | Si3O6 | 12.652 | 19 | −5337.09264 | 2.0017 8.5000 | −0.926 | 0.0252 |
| Our DFT code | r2scan+rvv10 | 500 | Si3O6 | 12.435 | 13 | −5337.10294 | 2.1479 8.7227 | −0.182 | 0.0295 |
| Our DFT code | r2scan+rvv10 | 500 | Si3O6 | 12.435 | 55 | −5337.10295 | 2.1681 8.7227 | −0.182 | 0.0295 |

Its other runs
| Program | Run | Functional | Cutoff or basis | Atoms | k-mesh | Charge | Energy (eV) | Levels round the gap (eV) |
| --- | --- | --- | --- | --- | --- | --- | --- | --- |
| VASP | supercell | pbesol | 300 eV | 66 | one point |  | −294.97430 | 1.365 1.390 4.087 4.244 |
| VASP | supercell | pbesol | 300 eV | 66 | one point |  | −299.34781 | 1.269 1.318 4.059 4.194 |
| VASP | supercell | pbesol | 300 eV | 66 | one point |  | −299.34646 | 1.300 1.310 4.049 4.197 |
| VASP | supercell | pbesol | 300 eV | 66 | one point |  | −299.08299 | 1.262 1.306 4.016 4.143 |
| VASP | supercell | pbesol | 300 eV | 66 | one point | +2 | −301.58224 | 0.921 0.946 0.961 3.749 |
| VASP | supercell | pbesol | 300 eV | 66 | one point | +2 | −301.59430 | 0.908 0.926 0.969 3.742 |
| VASP | supercell | pbesol | 300 eV | 66 | one point | +2 | −301.58489 | 0.917 0.942 0.958 3.747 |
| VASP | supercell | pbesol | 300 eV | 66 | one point | -2 | −291.95157 | 2.068 2.988 4.213 4.341 |
| VASP | supercell | pbesol | 300 eV | 66 | one point | -2 | −291.14863 | 1.960 3.066 4.165 4.345 |
| VASP | supercell | pbesol | 300 eV | 66 | one point | -2 | −291.15173 | 1.968 3.044 4.158 4.336 |
| VASP | supercell | pbesol | 300 eV | 66 | one point | -2 | −291.68656 | 2.276 3.051 4.173 4.383 |
| VASP | supercell | pbesol | 300 eV | 66 | one point | -2 | −291.84485 | 2.101 3.096 4.207 4.332 |
| VASP | supercell | pbesol | 300 eV | 66 | one point | -1 | −295.31213 | 1.450 4.011 4.287 4.345; 1.437 1.461 4.089 4.351 |
| VASP | supercell | pbesol | 300 eV | 66 | one point | -1 | −295.22517 | 1.668 3.600 4.147 4.311; 1.525 1.702 4.039 4.210 |
| VASP | supercell | pbesol | 300 eV | 66 | one point | -1 | −295.31148 | 1.439 3.997 4.276 4.330; 1.431 1.450 4.075 4.340 |
| VASP | supercell | pbesol | 300 eV | 66 | one point | +1 | −300.57654 | 1.058 1.073 3.900 4.006; 1.082 1.114 1.139 3.913 |
| VASP | supercell | pbesol | 300 eV | 66 | one point | +1 | −300.57724 | 1.076 1.091 3.901 4.022; 1.095 1.131 1.158 3.914 |
| VASP | supercell | r2scan+rvv10 | 420 eV | 66 | one point |  | −696.69839 | 1.111 1.130 4.255 4.457 |
| VASP | supercell | r2scan+rvv10 | 420 eV | 66 | one point |  | −691.36229 | 1.004 1.051 4.232 4.391 |
| VASP | supercell | r2scan+rvv10 | 420 eV | 66 | one point | -2 | −683.55192 | 2.099 3.004 4.353 4.586 |
| VASP | supercell | r2scan+rvv10 | 420 eV | 66 | one point | -1 | −687.20636 | 1.485 3.399 4.319 4.504; 1.321 1.520 4.268 4.445 |
| VASP | neutral supercell distorted for a carrier | pbesol | 300 eV | 66 | one point |  | −298.81322 | 1.280 2.015 4.017 4.132 |
| VASP | neutral supercell distorted for a carrier | r2scan+rvv10 | 420 eV | 66 | one point |  | −690.90417 | 1.015 1.638 4.193 4.349 |
| VASP | supercell | pbesol | 300 eV | 66 | one point |  | −299.34852 | 1.270 1.318 4.056 4.193 |
| VASP | supercell | pbesol | 300 eV | 66 | one point |  | −294.96996 | 1.357 1.385 4.081 4.239 |
